# A search for the voltage window for F1-1: K6Rb6Tl6Hg7Au7F32

Its self-consistent runs, the preliminary ones and those for corrections included. Energies and band edges depend on the program, functional, cutoff and k-points
| Program | Functional | Cutoff (eV) | Cell | Å³/atom | k-points | Energy (eV) | Pressure (GPa) | Largest force (eV/Å) |
| --- | --- | --- | --- | --- | --- | --- | --- | --- |
| VASP | r2scan+rvv10 (spin) | 500 | Hg10Au12 | 20.494 | 6 | −1080.06531 |  | 0.0556 |
| VASP | r2scan+rvv10 | 600 | Hg10Au12 | 19.959 | 6 | −1080.37821 | 0.065 | 0.0091 |
| VASP | r2scan+rvv10 (spin) | 500 | Hg10Au12 | 19.959 | 15 | −1080.23804 |  | 0.0231 |
| VASP | r2scan+rvv10 | 500 | Hg10Au12 | 19.959 | 15 | −1080.23803 |  | 0.0203 |
| VASP | r2scan+rvv10 | 600 | Hg10Au12 | 19.959 | 21 | −1080.43556 | 0.022 | 0.0269 |
| VASP | r2scan+rvv10 (spin) | 500 | Hg2F2 | 18.699 | 12 | −108.46043 |  | 0.0770 |
| VASP | r2scan+rvv10 | 600 | Hg2F2 | 17.848 | 9 | −108.48273 | −0.116 | 0.0014 |
| VASP | r2scan+rvv10 | 600 | Hg2F2 | 17.848 | 34 | −108.48373 | 0.029 | 0.0025 |
| VASP | r2scan+rvv10 (spin) | 500 | Tl4F4 | 21.584 | 12 | −236.75973 |  | 0.0408 |
| VASP | r2scan+rvv10 | 600 | Tl4F4 | 20.552 | 10 | −236.77551 | −0.010 | 0.0044 |
| VASP | r2scan+rvv10 | 600 | Tl4F4 | 20.552 | 30 | −236.77499 | −0.029 | 0.0035 |
| VASP | r2scan+rvv10 (spin) | 500 | K8Tl4F20 | 15.714 | 6 | −416.19627 |  | 0.0569 |
| VASP | r2scan+rvv10 | 600 | K8Tl4F20 | 15.334 | 5 | −416.13934 | 0.049 | 0.0068 |
| VASP | r2scan+rvv10 | 600 | K8Tl4F20 | 15.334 | 16 | −416.14066 | 0.013 | 0.0072 |
| VASP | r2scan+rvv10 (spin) | 500 | K2Rb4Tl2F12 | 19.574 | 8 | −272.55321 |  | 0.0869 |
| VASP | r2scan+rvv10 | 600 | K2Rb4Tl2F12 | 19.142 | 5 | −272.49736 | −0.005 | 0.0040 |
| VASP | r2scan+rvv10 | 600 | K2Rb4Tl2F12 | 19.142 | 22 | −272.49731 | 0.004 | 0.0039 |
| VASP | r2scan+rvv10 (spin) | 500 | K1F1 | 18.802 | 10 | −16.90107 |  | 0.0000 |
| VASP | r2scan+rvv10 | 600 | K1F1 | 18.371 | 10 | −16.90203 | 0.036 | 0.0000 |
| VASP | r2scan+rvv10 | 600 | K1F1 | 18.371 | 29 | −16.90196 | 0.000 | 0.0000 |
| VASP | r2scan+rvv10 (spin) | 500 | Au2Hg2 | 22.908 | 15 | −196.19535 |  | 0.0000 |
| VASP | r2scan+rvv10 | 600 | Au2Hg2 | 22.469 | 15 | −196.24441 | −0.101 | 0.0000 |
| VASP | r2scan+rvv10 (spin) | 500 | Au2Hg2 | 22.469 | 40 | −196.22598 |  | 0.0000 |
| VASP | r2scan+rvv10 | 500 | Au2Hg2 | 22.469 | 40 | −196.22599 |  | 0.0000 |
| VASP | r2scan+rvv10 | 600 | Au2Hg2 | 22.469 | 114 | −196.24522 | 0.081 | 0.0000 |
| VASP | r2scan+rvv10 (spin) | 500 | Tl12F20 | 17.414 | 6 | −752.33068 |  | 0.0686 |
| VASP | r2scan+rvv10 | 600 | Tl12F20 | 17.085 | 5 | −752.29478 | 0.001 | 0.0091 |
| VASP | r2scan+rvv10 | 600 | Tl12F20 | 17.085 | 12 | −752.29404 | 0.011 | 0.0106 |
| VASP | r2scan+rvv10 (spin) | 500 | Tl8F16 | 15.801 | 8 | −514.85241 |  | 0.1025 |
| VASP | r2scan+rvv10 | 600 | Tl8F16 | 15.367 | 5 | −514.87681 | 0.092 | 0.0231 |
| VASP | r2scan+rvv10 | 600 | Tl8F16 | 15.367 | 22 | −514.88518 | 0.067 | 0.0220 |
| VASP | r2scan+rvv10 (spin) | 500 | Rb8Tl4F20 | 17.483 | 6 | −477.07802 |  | 0.0602 |
| VASP | r2scan+rvv10 | 600 | Rb8Tl4F20 | 17.193 | 5 | −477.03408 | 0.002 | 0.0112 |
| VASP | r2scan+rvv10 | 600 | Rb8Tl4F20 | 17.193 | 12 | −477.03624 | −0.029 | 0.0105 |
| VASP | r2scan+rvv10 (spin) | 500 | Rb6Tl2F12 | 20.569 | 6 | −287.55920 |  | 0.0358 |
| VASP | r2scan+rvv10 | 600 | Rb6Tl2F12 | 20.197 | 5 | −287.52658 | −0.018 | 0.0075 |
| VASP | r2scan+rvv10 | 600 | Rb6Tl2F12 | 20.197 | 22 | −287.52649 | 0.004 | 0.0072 |
| VASP | r2scan+rvv10 (spin) | 500 | Rb4Tl4F12 | 20.458 | 6 | −356.48359 |  | 0.0583 |
| VASP | r2scan+rvv10 | 600 | Rb4Tl4F12 | 20.019 | 5 | −356.46830 | −0.015 | 0.0134 |
| VASP | r2scan+rvv10 | 600 | Rb4Tl4F12 | 20.019 | 22 | −356.46505 | −0.028 | 0.0159 |
| VASP | r2scan+rvv10 (spin) | 500 | Rb4Tl4F16 | 18.081 | 8 | −376.87624 |  | 0.3058 |
| VASP | r2scan+rvv10 | 600 | Rb4Tl4F16 | 17.744 | 6 | −376.92257 | 0.015 | 0.0169 |
| VASP | r2scan+rvv10 | 600 | Rb4Tl4F16 | 17.744 | 16 | −376.92231 | −0.004 | 0.0151 |
